# Vibrations at the zone centre, in DFT: In2Ni3Si3, polymorph S33

The nominal charges in In2Ni3Si3 are In +3, Ni +2 and Si -4.

Settings, polymorph S33 of In2Ni3Si3
Our DFT code, 500 eV, 0 K, no spin or spin–orbit coupling; structure and forces: r²SCAN+rVV10
occupations: Gaussian smearing of 0.1 eV; no gap in r²SCAN+rVV10 on the 9×8×3 k-mesh
error bars cover: k-mesh, cutoff, step and force noise; never the functional's error or temperature
not calculated: wave vectors other than Γ, anharmonicity

Optical modes at Γ, polymorph S33 of In2Ni3Si3: Pmc2_1, 16 atoms, 15.26 Å³/atom
modes: 45; imaginary: 0; noise floor of the force constants, for the lowest mode: 1 cm⁻¹
warning: strained cells, with the atoms' shifts from these force constants, give a lowest elastic eigenvalue of −197.0 GPa, against a highest of 334.8, with shear constants doubled; that eigenvalue has no error bar and is sensitive to the lowest modes, so stability against strain is undecided
total energy at rest: -3833.8685 eV/atom, comparable only within one build of our DFT code
Raman active: 15A1 + 8A2 + 7B1 + 15B2; infrared active: 15A1 + 7B1 + 15B2; silent: none
mode  cm⁻¹         symmetry  kinetic energy; motion
1     10.0 ± 0.7   A2        In 98%
2     37.9         A1        In 57%, Ni 30%
44    404.5        B1        Si 77%, Ni 23%; stretches Ni–Si
45    408.3 ± 1.3  B2        Ni 96%

The learned potential's modes at Γ less DFT's, paired in order, polymorph S33 of In2Ni3Si3
mean: -2.5 cm⁻¹; root mean square: 6.1; largest in size: 14.1
the potential's lowest: 22 cm⁻¹; its highest: 412

Wall time and hardware
Our DFT code, r²SCAN+rVV10, a relaxation of the cell and the atoms: 16 atoms (Pmc2_1 at rest), 9×8×3 k-points, 500 eV, 5 s on one NVIDIA H100 GPU
Our DFT code, r²SCAN+rVV10, the forces and stress at rest: 16 atoms (Pmc2_1 at rest), 9×8×3 k-points, 500 eV, 4 s on one NVIDIA H100 GPU
Our DFT code, r²SCAN+rVV10, the forces of a displaced cell: 16 atoms (Pmc2_1 at rest), 9×8×3 k-points, 500 eV, 4 s (median of 32 runs) on one NVIDIA H100 GPU
Our DFT code, r²SCAN+rVV10, the forces of a frozen mode: 16 atoms (Pmc2_1 at rest), 9×8×3 k-points, 500 eV, 4 s (median of 4 runs) on one NVIDIA H100 GPU
Our DFT code, r²SCAN+rVV10, the forces of a frozen mode: 16 atoms (Pmc2_1 at rest), 14×11×4 k-points, 500 eV, 5 s (median of 4 runs) on one NVIDIA H100 GPU
Our DFT code, r²SCAN+rVV10, the forces of a frozen mode: 16 atoms (Pmc2_1 at rest), 9×8×3 k-points, 650 eV, 4 s (median of 4 runs) on one NVIDIA H100 GPU
